# The study of a defect in HSE06 for F2-1: NaZn6Cu6Ag5I24

Its self-consistent runs, the preliminary ones and those for corrections included. Energies and band edges depend on the cutoff and k-points, and different programs and functionals share no zero. A gap that is reported also takes in k-points off these meshes
| Program | Functional | Cutoff (eV) | Cell | Å³/atom | k-points | Energy (eV) | Band edges on its mesh (eV) | Pressure (GPa) | Largest force (eV/Å) |
| --- | --- | --- | --- | --- | --- | --- | --- | --- | --- |
| Our DFT code | r2scan+rvv10 | 500 | Na1Ag5Cu6Zn6I24 | 32.417 | 6 | −279869.48540 | 6.2559 8.4337 | 0.126 | 0.0201 |
| Our DFT code | r2scan+rvv10 | 500 | Na1Ag5Cu6Zn6I24 | 32.594 | 6 | −279869.48887 | 6.1870 8.3550 | 0.002 | 0.0074 |
| Our DFT code | r2scan+rvv10 | 500 | Na1Ag5Cu6Zn6I24 | 32.594 | 19 | −279869.49553 | 6.1867 8.3549 | −0.000 | 0.0073 |
| Our DFT code | r2scan (the frozen core as stored) | 500 | Na1Ag5Cu6Zn6I24 | 32.594 | 6 | −279942.96826 | 6.2060 8.4218 | 0.834 | 0.0175 |
| Our DFT code | r2scan (the frozen core as stored) | 500 | Na1Ag5Cu6Zn6I24 | 32.594 | 19 | −279942.97449 | 6.2058 8.4217 | 0.833 | 0.0172 |
| Our DFT code | r2scan (the frozen core as stored) | 500 | Na1Ag5Cu6Zn6I24 | 32.594 | 19 | −279942.97449 | 6.2058 8.4217 |  |  |
| Our DFT code | hse06 (the frozen core as stored) | 500 | Na1Ag5Cu6Zn6I24 | 32.594 | 6 | −279559.00923 | 5.4970 8.6008 |  |  |
| Our DFT code | r2scan (the frozen core as stored) | 500 | Na1Ag5Cu6Zn6I24 | 32.594 | 10 | −279942.97395 | 6.2058 8.4217 | 0.833 | 0.0172 |
| VASP | r2scan | 330 | Na1Ag5Cu6Zn6I24 | 32.594 | 10 | −838.75652 |  | 0.733 | 0.0217 |
| VASP | r2scan+rvv10 | 330 | Na1Ag5Cu6Zn6I24 | 32.594 | 10 | −826.65453 |  | 0.025 | 0.0194 |
| Our DFT code | r2scan | 500 | Na1Ag5Cu6Zn6I24 | 32.594 | 6 | −279942.98393 | 6.2064 8.4238 | 0.836 | 0.0176 |
| Our DFT code | r2scan | 500 | Na1Ag5Cu6Zn6I24 | 32.594 | 19 | −279942.99015 | 6.2062 8.4237 | 0.834 | 0.0173 |
| Our DFT code | r2scan | 500 | Na1Ag5Cu6Zn6I24 | 32.594 | 6 | −279942.98393 | 6.2064 8.4238 |  |  |
| Our DFT code | r2scan | 500 | Na1Ag5Cu6Zn6I24 | 32.594 | 10 | −279942.98961 | 6.2063 8.4237 |  |  |
| VASP | r2scan+rvv10 | 330 | Na1Ag5Cu6Zn6I24 | 32.594 | 10 | −826.65453 |  | 0.022 | 0.0191 |

Its other runs
| Program | Run | Functional | Cutoff or basis | Atoms | k-mesh | Charge | Energy (eV) | Levels round the gap (eV) |
| --- | --- | --- | --- | --- | --- | --- | --- | --- |
| VASP | supercell | pbesol | 300 eV | 84 | one point |  | −222.47614 | 2.808 2.867 5.116 5.445 |
| VASP | supercell | pbesol | 300 eV | 83 | one point | -1 | −215.84790 | 2.778 2.821 5.040 5.353 |
| VASP | supercell | pbesol | 300 eV | 83 | one point | +1 | −221.32540 | 2.581 2.651 2.680 5.042 |
| VASP | supercell | pbesol | 300 eV | 83 | one point | +1 | −221.32669 | 2.582 2.653 2.680 5.040 |
| VASP | supercell | pbesol | 300 eV | 83 | one point | +1 | −221.32640 | 2.582 2.653 2.681 5.040 |
| VASP | supercell | pbesol | 300 eV | 83 | one point |  | −218.62927 | 2.690 2.710 5.041 5.350; 2.651 2.712 2.752 5.045 |
| VASP | supercell | pbesol | 300 eV | 83 | one point |  | −218.63239 | 2.693 2.714 5.040 5.347; 2.654 2.714 2.757 5.043 |
| VASP | supercell | r2scan+rvv10 | 330 eV | 84 | one point |  | −1653.36994 | 2.723 2.790 5.466 5.764 |
| VASP | supercell | r2scan+rvv10 | 330 eV | 83 | one point | -1 | −1644.74728 | 2.710 2.755 5.386 5.667 |
| VASP | supercell distorted for a carrier | pbesol | 300 eV | 83 | one point | -1 | −215.83223 | 2.787 2.831 5.039 5.348 |
| VASP | supercell distorted for a carrier | pbesol | 300 eV | 83 | one point | -1 | −215.22395 | 2.791 2.981 5.024 5.338 |
| VASP | supercell distorted for a carrier | r2scan+rvv10 | 330 eV | 83 | one point | -1 | −1644.20763 | 2.730 2.861 5.370 5.651 |
| VASP | supercell | pbesol | 300 eV | 83 | one point | -1 | −215.84870 | 2.779 2.821 5.039 5.353 |
| VASP | supercell | hse06 | 330 eV | 83 | one point | -1 | −229.95251 | 1.995 2.030 5.605 5.935 |
| VASP | supercell | hse06 | 330 eV | 84 | one point |  | −236.49808 | 2.014 2.064 5.684 6.034 |
| VASP | supercell | hse06 | 330 eV | 83 | one point |  | −232.03566 | 1.917 1.945 5.611 5.933; 1.927 1.957 2.137 5.614 |
